# More states and competing phases in DFT: K2NaCa6Ta6Tl2CuO24

DFT here is VASP in r²SCAN+rVV10.

Cu, as DFT relaxed it:
Fm-3m; a 3.561, b 3.561, c 3.561, α 90.0, β 90.0, γ 90.0
Cu 4a 0.000 0.000 0.000
Cu has 12 neighbours at 2.52 Å.

The relaxation of Cu on the coarser k-mesh, printed by the script:
step  energy/eV  volume/Å³  force/(eV/Å)  pressure/GPa  cycles
   1  -10.55191     11.454             0         -2.73       8
   2  -10.55364     11.261             0        -0.175      11
   3  -10.54622     11.261             0         0.394       8
   4  -10.54628     11.286             0        -0.132      12

VASP's OSZICAR for Cu, on the final 16×16×16 k-mesh:
       N       E                     dE             d eps       ncg     rms          rms(c)
DAV:   1    -0.106254215182E+02   -0.10625E+02   -0.66553E-01  6004   0.853E+00    0.321E+00
DAV:   2    -0.105714307947E+02    0.53991E-01   -0.10028E+00  7188   0.109E+01    0.164E+00
DAV:   3    -0.105464870375E+02    0.24944E-01   -0.16833E-01  7212   0.416E+00    0.105E-01
DAV:   4    -0.105470262268E+02   -0.53919E-03   -0.15922E-03  7096   0.243E-01    0.528E-02
DAV:   5    -0.105470399485E+02   -0.13722E-04   -0.20643E-05  6564   0.570E-02    0.272E-02
DAV:   6    -0.105470297061E+02    0.10242E-04   -0.45987E-05  7144   0.574E-02    0.409E-03
DAV:   7    -0.105470300258E+02   -0.31968E-06   -0.86341E-07  6908   0.887E-03    0.235E-03
DAV:   8    -0.105470300862E+02   -0.60442E-07   -0.22244E-08  4128   0.131E-03
   1 F= -.10547030E+02 E0= -.10546276E+02  d E =-.150813E-02

Na3TaO4, as DFT relaxed it:
C2/m; a 11.030, b 12.880, c 5.683, α 90.0, β 109.4, γ 90.0
Na 4f 0.250 0.250 0.500
Na 4g 0.500 0.762 0.000
Na 2a 0.000 0.000 0.000
Na 8j 0.248 0.128 0.021
Na 4h 0.500 0.124 0.500
Na 2b 0.500 0.000 0.000
Ta 4i 0.739 0.000 0.474
Ta 4h 0.500 0.633 0.500
O 8j 0.645 0.891 0.268
O 8j 0.121 0.111 0.309
O 4i 0.347 0.000 0.290
O 8j 0.605 0.730 0.727
O 4i 0.112 0.000 0.698
Na has 6 O at 2.26–2.72 Å; Ta has 6 O at 1.88–2.19 Å.

The relaxation of Na3TaO4 on the coarser k-mesh, printed by the script:
step   energy/eV  volume/Å³  force/(eV/Å)  pressure/GPa  cycles
   1  -416.74359    387.009        0.1144        -1.197      10
   2  -416.77791    380.767        0.0229        -0.011      10

VASP's OSZICAR for Na3TaO4, on the final 5×3×3 k-mesh:
       N       E                     dE             d eps       ncg     rms          rms(c)
DAV:   1    -0.417072521739E+03   -0.41707E+03   -0.66572E+00  6008   0.135E+01    0.801E+01
DAV:   2    -0.416781917372E+03    0.29060E+00   -0.77685E-01  7400   0.629E+00    0.518E+01
DAV:   3    -0.416787383736E+03   -0.54664E-02   -0.17893E-01  8504   0.299E+00    0.152E+00
DAV:   4    -0.416780245792E+03    0.71379E-02   -0.27016E-02  8232   0.102E+00    0.602E-01
DAV:   5    -0.416779205491E+03    0.10403E-02   -0.42889E-03  7792   0.460E-01    0.176E-01
DAV:   6    -0.416779301287E+03   -0.95797E-04   -0.64019E-04  6920   0.158E-01    0.467E-02
DAV:   7    -0.416779308171E+03   -0.68840E-05   -0.59355E-05  6128   0.450E-02
   1 F= -.41677931E+03 E0= -.41677931E+03  d E =-.332525E-29

Ca2Ta2O7, as DFT relaxed it:
P21; a 7.661, b 5.464, c 13.415, α 90.0, β 98.3, γ 90.0
Ca 2a 0.272 0.766 0.091
Ca 2a 0.361 0.333 0.435
Ca 2a 0.783 0.752 0.123
Ca 2a 0.859 0.264 0.405
Ta 2a 0.026 0.263 0.114
Ta 2a 0.086 0.778 0.324
Ta 2a 0.531 0.264 0.113
Ta 2a 0.579 0.773 0.322
O 2a 0.426 0.544 0.595
O 2a 0.483 0.453 0.818
O 2a 0.173 0.349 0.699
O 2a 0.229 0.670 0.915
O 2a 0.365 0.052 0.573
O 2a 0.387 0.969 0.779
O 2a 0.451 0.045 0.982
O 2a 0.868 0.572 0.614
O 2a 0.961 0.544 0.019
O 2a 0.999 0.464 0.224
O 2a 0.087 0.574 0.437
O 2a 0.277 0.335 0.108
O 2a 0.326 0.678 0.302
O 2a 0.072 0.948 0.179
Ca has 6 to 8 O at 2.28–2.74 Å; Ta has 5 or 6 O at 1.82–2.19 Å, not counting longer bonds.

The relaxation of Ca2Ta2O7 on the coarser k-mesh, printed by the script:
step   energy/eV  volume/Å³  force/(eV/Å)  pressure/GPa  cycles
   1  -809.21661    563.919        0.2208        -1.089      10
   2  -809.27299    556.185        0.1204        -0.469      12
   3  -809.28315    555.125        0.0706         0.242      11
   4  -809.28826    555.663        0.0151         0.021      12

VASP's OSZICAR for Ca2Ta2O7, on the final 4×3×2 k-mesh:
       N       E                     dE             d eps       ncg     rms          rms(c)
DAV:   1    -0.809952016110E+03   -0.80995E+03   -0.14111E+01  7360   0.151E+01    0.120E+02
DAV:   2    -0.809284181181E+03    0.66783E+00   -0.23436E+00  8784   0.102E+01    0.725E+01
DAV:   3    -0.809340761927E+03   -0.56581E-01   -0.87658E-01  9992   0.436E+00    0.644E+00
DAV:   4    -0.809303510461E+03    0.37251E-01   -0.50691E-01  9112   0.303E+00    0.127E+00
DAV:   5    -0.809293565032E+03    0.99454E-02   -0.60801E-02  9376   0.111E+00    0.478E-01
DAV:   6    -0.809293753779E+03   -0.18875E-03   -0.42386E-03  9136   0.300E-01    0.292E-01
DAV:   7    -0.809293731626E+03    0.22153E-04   -0.11172E-03  9288   0.143E-01    0.768E-02
DAV:   8    -0.809293676271E+03    0.55355E-04   -0.22971E-04  8112   0.926E-02    0.323E-02
DAV:   9    -0.809293674801E+03    0.14700E-05   -0.64797E-05  6192   0.402E-02
   1 F= -.80929367E+03 E0= -.80929367E+03  d E =-.662175E-20

TaTl5O5, as DFT relaxed it:
Cmc21; a 10.726, b 11.731, c 13.594, α 90.0, β 90.0, γ 90.0
Ta 4a 0.500 0.753 0.894
Ta 4a 0.500 0.991 0.482
Tl 4a 0.500 0.263 0.103
Tl 4a 0.500 0.512 0.758
Tl 8b 0.836 0.016 0.002
Tl 8b 0.660 0.967 0.744
Tl 8b 0.665 0.208 0.613
Tl 8b 0.663 0.242 0.867
O 4a 0.500 0.935 0.345
O 4a 0.500 0.056 0.617
O 4a 0.500 0.177 0.261
O 4a 0.500 0.311 0.531
O 8b 0.635 0.886 0.515
O 8b 0.633 0.646 0.859
O 8b 0.622 0.877 0.942
Ta has 6 O at 1.95–2.10 Å; Tl has 2 to 4 O at 2.37–2.93 Å.

The relaxation of TaTl5O5 on the coarser k-mesh, printed by the script:
step    energy/eV  volume/Å³  force/(eV/Å)  pressure/GPa  cycles
   1  -1437.50086    908.369        0.1875         -1.35       9
   2  -1437.64386    890.322        0.1933        -0.949      12
   3   -1437.7804     866.22        0.1053        -0.364      13
   4  -1437.80326     851.98        0.0148         0.062      12
   5  -1437.80414    854.215         0.004         0.034      15
   6  -1437.80232    858.998        0.0076        -0.153      21
   7  -1437.80406    855.572        0.0022        -0.071      13
   8  -1437.76089    855.572        0.0776        -0.022      10
   9   -1437.7258    838.574        0.0853         0.635      12
  10  -1437.76463    855.231        0.0092        -0.036      14

VASP's OSZICAR for TaTl5O5, on the final 3×3×2 k-mesh:
       N       E                     dE             d eps       ncg     rms          rms(c)
DAV:   1    -0.143793185843E+04   -0.14379E+04   -0.11172E+01  5952   0.180E+01    0.785E+01
DAV:   2    -0.143776147112E+04    0.17039E+00   -0.13553E+00  7536   0.668E+00    0.523E+01
DAV:   3    -0.143779586262E+04   -0.34391E-01   -0.52571E-01  7626   0.389E+00    0.495E+00
DAV:   4    -0.143776418330E+04    0.31679E-01   -0.13373E-01  7815   0.218E+00    0.108E+00
DAV:   5    -0.143776471904E+04   -0.53575E-03   -0.19162E-02  7167   0.661E-01    0.224E-01
DAV:   6    -0.143776454921E+04    0.16983E-03   -0.18518E-03  7473   0.301E-01    0.182E-01
DAV:   7    -0.143776463207E+04   -0.82856E-04   -0.69050E-04  6348   0.101E-01    0.473E-02
DAV:   8    -0.143776461872E+04    0.13343E-04   -0.16165E-04  5466   0.716E-02    0.396E-02
DAV:   9    -0.143776462338E+04   -0.46581E-05   -0.48642E-05  3945   0.299E-02
   1 F= -.14377646E+04 E0= -.14377646E+04  d E =-.529068E-84

TlCuO, as DFT relaxed it:
I-4m2; a 8.552, b 8.552, c 5.991, α 90.0, β 90.0, γ 90.0
Tl 8i 0.000 0.712 0.505
Cu 8g 0.852 0.148 0.000
O 8i 0.000 0.712 0.098
Tl has 3 O at 2.44–2.64 Å; Cu has 2 O at 1.84 Å.

The relaxation of TlCuO on the coarser k-mesh, printed by the script:
step   energy/eV  volume/Å³  force/(eV/Å)  pressure/GPa  cycles
   1   -282.6406     222.67         0.109        -0.923      10
   2  -282.64436    218.246         0.114        -0.289      13
   3  -282.66177    219.212        0.0221         0.097      13
   4  -282.66174    220.347        0.0079        -0.125      15
   5  -282.66207    219.869        0.0016        -0.209      14
   6  -282.61374    210.423        0.0885         1.195      14
   7   -282.6621    219.049        0.0035        -0.001      12

VASP's OSZICAR for TlCuO, on the final 5×4×4 k-mesh:
       N       E                     dE             d eps       ncg     rms          rms(c)
DAV:   1    -0.282953223353E+03   -0.28295E+03   -0.32591E+00  4695   0.222E+01    0.793E+00
DAV:   2    -0.282889340549E+03    0.63883E-01   -0.40209E+00  5048   0.294E+01    0.589E+00
DAV:   3    -0.282654631556E+03    0.23471E+00   -0.79621E-01  5184   0.137E+01    0.663E-01
DAV:   4    -0.282660828760E+03   -0.61972E-02   -0.73421E-02  6832   0.216E+00    0.523E-01
DAV:   5    -0.282662378376E+03   -0.15496E-02   -0.15513E-02  7392   0.104E+00    0.177E-01
DAV:   6    -0.282662062832E+03    0.31554E-03   -0.91516E-04  7064   0.314E-01    0.104E-01
DAV:   7    -0.282662047948E+03    0.14884E-04   -0.11009E-03  7800   0.252E-01    0.584E-02
DAV:   8    -0.282662065895E+03   -0.17947E-04   -0.17983E-04  5832   0.197E-01    0.215E-02
DAV:   9    -0.282662059716E+03    0.61786E-05   -0.41916E-05  4320   0.855E-02    0.674E-03
DAV:  10    -0.282662061631E+03   -0.19146E-05   -0.12494E-05  4272   0.230E-02
   1 F= -.28266206E+03 E0= -.28266206E+03  d E =-.352725E-12
